# Thermal conductivity of the lattice: KY6AgAuBr21, polymorph F1

The nominal charges in KY6AgAuBr21 are K +1, Y +3, Ag +1, Au +1 and Br -1.

Thermal conductivity of the lattice of polymorph F1, from three-phonon and isotope scattering in the learned potential (phono3py, relaxation times, with the terms between branches)
Polymorph F1 is an ensemble of orderings. The values are for ordering F1-1 (P-1, 60 atoms) and ordering F1-3 (P1, 60 atoms), which stand for 91% and 9% of its weight at 300 K, each for itself and for any uncalculated orderings that are assigned to it. Its values are their averages with those weights, scaled to add up to one, at every temperature, and a spread is their weighted standard deviation. Each is a periodic ordering, so disorder within a crystal isn't included.
| T (K) | Mean over directions (W/(m K)) | Share from coherence between branches | Spread among orderings |
| --- | --- | --- | --- |
| 100 | 0.416 | 28% | 0.054 |
| 200 | 0.314 | 49% | 0.025 |
| 300 | 0.278 | 61% | 0.015 |
| 600 | 0.247 | 78% | 0.0060 |
| 900 | 0.241 | 85% | 0.0026 |

At 300 K, in W/(m K)
| Mean | Error bar | Along a in ordering F1-1 | Along b in ordering F1-1 | Along c in ordering F1-1 | Mean with 30 nm grains |
| --- | --- | --- | --- | --- | --- |
| 0.28 | ±0.05 | 0.254 | 0.327 | 0.329 | 0.256 |

Sources of the error bar of ordering F1-1, added in quadrature
| Source | Arithmetic | Change (W/(m K)) |
| --- | --- | --- |
| Mesh, carried on to an endless one | (0.283 − 0.273)/(∛(60/36) − 1) | 0.054 |
| Range of the constants | 0.263 − 0.273 | −0.010 |

Diffusivity κ/C and effusivity √(κC) of ordering F1-1, from the mean conductivity and the harmonic heat capacity
| T (K) | κ (W/(m K)) | C (MJ/(m³ K)) | Diffusivity (mm²/s) | Effusivity (W √s/(m² K)) |
| --- | --- | --- | --- | --- |
| 100 | 0.433 | 0.977 | 0.443 | 650 |
| 300 | 0.283 | 1.21 | 0.235 | 580 |
| 600 | 0.249 | 1.23 | 0.201 | 550 |

The modes of ordering F1-1 at 300 K, with medians weighted by the heat carried as particles
| Median frequency (THz) | Speed (km/s) | Lifetime (ps) | Mean free path (nm) |
| --- | --- | --- | --- |
| 0.5 | 0.89 | 6.1 | 4.2 |

Anharmonicity of ordering F1-1
| T (K) | Width ÷ frequency, capped at 100%, mean by heat capacity | Heat capacity in overdamped modes | Anharmonic share of the rms force |
| --- | --- | --- | --- |
| 100 | 1.6% | 0.0% | 19% |
| 300 | 4.4% | 0.0% | 36% |
| 600 | 8.7% | 0.0% | 50% |

Limits and warnings
The bar is the mean's alone, and covers the mesh and the range of the third-order constants, but those constants weren't tested against DFT for ordering F1-1 or ordering F1-3. It doesn't cover the harmonic supercell's size, four-phonon scattering, the shift of frequencies with temperature or defects, which may matter more. The values along a, b and c understate the anisotropy: on the same mesh the principal values of ordering F1-1 at 300 K are 0.150, 0.301 and 0.399 W/(m K).
The error bar is the weighted mean of the orderings' own, which are 0.055 for ordering F1-1 and 0.017 for ordering F1-3.
The formula for the coherence counts beating within one layer, chain or molecular unit as flow, even where no force joins that unit to the next. So it can overstate the conductivity across weak bonds, and with it the mean, which the bar doesn't cover.
With the force constants interpolated between the supercell's own wave vectors, ordering F1-3 has imaginary modes down to 0.02i THz, which are left out of any sum that meets them. They may be artefacts of that interpolation.
In ordering F1-1 50% of the rms force at 600 K isn't harmonic, so its values at that temperature and above are rough.
For Ag in ordering F1-1 69% of the rms force isn't harmonic at 300 K, so that element's motion is rough from there.
In ordering F1-3 63% of the rms force at 600 K isn't harmonic, so its values at that temperature and above are rough.
For Ag in ordering F1-3 76% of the rms force isn't harmonic at 300 K, so that element's motion is rough from there.
No separate long-range electric term is added to the phonons, so the splitting of longitudinal from transverse optical modes is missing at Γ and rough near it.
The values are for a perfect crystal, and assume that the phase survives at each temperature.

Wall time and hardware
The test of anharmonicity, the third-order constants and phono3py's three runs, in the learned potential, for ordering F1-1 (60 atoms in the cell): 1,833 s on one H100 and 20 CPU cores, both shared with up to five other calculations.
The test of anharmonicity, the third-order constants and phono3py's three runs, in the learned potential, for ordering F1-3 (60 atoms in the cell): 1,483 s on one H100 and 20 CPU cores, both shared with up to five other calculations.






Further known sources of error: the Lorentzian lines, which overstate the terms between branches; the mesh of k-points or wave vectors.